# More states and competing phases in DFT: Sr3Sn2Mo7O28

DFT here is VASP in r²SCAN+rVV10.

S11, as DFT relaxed it:
P1; a 7.375, b 7.454, c 9.825, α 84.3, β 77.1, γ 79.6
Sr 0.686 0.497 0.196
Sr 0.886 0.871 0.845
Sr 0.029 0.990 0.175
Sn 0.389 0.430 0.768
Sn 0.301 0.283 0.496
Mo 0.287 0.789 0.488
Mo 0.782 0.752 0.506
Mo 0.877 0.420 0.799
Mo 0.218 0.430 0.128
Mo 0.810 0.245 0.516
Mo 0.362 0.930 0.792
Mo 0.560 0.982 0.218
O 0.733 0.828 0.109
O 0.303 0.399 0.292
O 0.597 0.299 0.444
O 0.664 0.178 0.178
O 0.815 0.550 0.419
O 0.886 0.675 0.657
O 0.020 0.337 0.122
O 0.538 0.799 0.590
O 0.729 0.563 0.922
O 0.399 0.364 0.976
O 0.316 0.544 0.569
O 0.473 0.740 0.330
O 0.671 0.399 0.690
O 0.102 0.463 0.826
O 0.363 0.036 0.143
O 0.147 0.663 0.109
O 0.089 0.792 0.417
O 0.986 0.193 0.371
O 0.367 0.037 0.413
O 0.366 0.189 0.687
O 0.857 0.206 0.877
O 0.020 0.320 0.594
O 0.549 0.965 0.858
O 0.163 0.997 0.919
O 0.796 0.032 0.604
O 0.762 0.919 0.359
O 0.189 0.909 0.648
O 0.367 0.686 0.826
Sr has 7 to 9 O at 2.43–2.90 Å; Sn has 6 O at 2.02–2.19 Å; Mo has 4 or 5 O at 1.71–2.18 Å, not counting any longer bonds.

The relaxation of S11 on the coarser k-mesh, printed by the script:
step   energy/eV  volume/Å³  force/(eV/Å)  pressure/GPa  cycles
   1   -548.4221    517.736        0.2431         1.331       9
   2  -548.39402    528.149        0.2294        -0.185      12
   3  -548.48477     520.02        0.2428        -0.347      12
   4  -548.51008     520.37        0.3535        -0.356      13
   5  -548.54882     520.79        0.7967        -0.637      13
   6  -548.54088    519.226        0.9438        -0.342      12
   7  -548.57726    518.314        1.2414         0.347      13
   8  -548.64548    517.771        0.4048         0.131      13
   9  -548.65436    518.025        0.3282        -0.184      12
  10  -548.66761    517.429         0.134        -0.139      14
  11  -548.67038    516.898        0.1584        -0.029      13
  12  -548.67286    516.961        0.0433         0.003      22
  13    -548.673    516.954        0.0261         0.083      16

VASP's OSZICAR for S11, on the final 4×3×3 k-mesh:
       N       E                     dE             d eps       ncg     rms          rms(c)
DAV:   1    -0.549195928864E+03   -0.54920E+03   -0.73167E+00 14088   0.214E+01    0.141E+01
DAV:   2    -0.548771286367E+03    0.42464E+00   -0.19846E+00 14848   0.141E+01    0.105E+01
DAV:   3    -0.548689198283E+03    0.82088E-01   -0.37448E-01 15192   0.590E+00    0.630E+00
DAV:   4    -0.548678652307E+03    0.10546E-01   -0.87373E-02 15056   0.306E+00    0.208E+00
DAV:   5    -0.548676912239E+03    0.17401E-02   -0.16607E-02 15600   0.111E+00    0.358E-01
DAV:   6    -0.548677019989E+03   -0.10775E-03   -0.26587E-03 15248   0.327E-01    0.374E-01
DAV:   7    -0.548677053840E+03   -0.33851E-04   -0.50755E-04 14880   0.174E-01    0.607E-02
DAV:   8    -0.548677035499E+03    0.18341E-04   -0.41014E-05  7984   0.767E-02    0.325E-02
DAV:   9    -0.548677032076E+03    0.34230E-05   -0.10176E-05  6688   0.571E-02
   1 F= -.54867703E+03 E0= -.54867703E+03  d E =-.394514E-15

S13, as DFT relaxed it:
P1; a 7.351, b 7.366, c 9.905, α 92.6, β 96.1, γ 97.5
Sr 0.066 0.864 0.217
Sr 0.511 0.579 0.109
Sr 0.686 0.064 0.887
Sn 0.929 0.637 0.513
Sn 0.934 0.125 0.514
Mo 0.431 0.605 0.485
Mo 0.993 0.379 0.218
Mo 0.545 0.030 0.232
Mo 0.155 0.482 0.780
Mo 0.647 0.511 0.789
Mo 0.442 0.092 0.540
Mo 0.112 0.967 0.802
O 0.888 0.291 0.061
O 0.542 0.242 0.164
O 0.032 0.195 0.325
O 0.347 0.023 0.359
O 0.408 0.371 0.446
O 0.198 0.655 0.453
O 0.682 0.599 0.597
O 0.996 0.396 0.583
O 0.368 0.529 0.693
O 0.073 0.734 0.703
O 0.160 0.257 0.830
O 0.882 0.471 0.817
O 0.548 0.368 0.906
O 0.371 0.882 0.128
O 0.735 0.935 0.170
O 0.197 0.510 0.187
O 0.534 0.705 0.351
O 0.857 0.534 0.298
O 0.920 0.871 0.432
O 0.670 0.124 0.426
O 0.210 0.097 0.591
O 0.489 0.879 0.597
O 0.895 0.035 0.700
O 0.584 0.246 0.667
O 0.645 0.719 0.881
O 0.348 0.985 0.842
O 0.229 0.606 0.930
O 0.016 0.934 0.953
Sr has 7 or 8 O at 2.46–2.91 Å; Sn has 6 O at 1.94–2.22 Å; Mo has 4 to 6 O at 1.70–2.19 Å, not counting any longer bonds.

The relaxation of S13 on the coarser k-mesh, printed by the script:
step   energy/eV  volume/Å³  force/(eV/Å)  pressure/GPa  cycles
   1  -548.31885    524.912        0.2845         1.321      10
   2  -548.35914    527.795        0.0663        -0.123      13
   3  -548.35991    527.839        0.0112         0.034      16

VASP's OSZICAR for S13, on the final 3×3×3 k-mesh:
       N       E                     dE             d eps       ncg     rms          rms(c)
DAV:   1    -0.548911211693E+03   -0.54891E+03   -0.79906E+00 10808   0.220E+01    0.141E+01
DAV:   2    -0.548458633976E+03    0.45258E+00   -0.19070E+00 10552   0.146E+01    0.909E+00
DAV:   3    -0.548395788252E+03    0.62846E-01   -0.40073E-01 11328   0.634E+00    0.502E+00
DAV:   4    -0.548370643389E+03    0.25145E-01   -0.89759E-02 11296   0.327E+00    0.812E-01
DAV:   5    -0.548370955277E+03   -0.31189E-03   -0.19848E-02 10672   0.880E-01    0.346E-01
DAV:   6    -0.548371144752E+03   -0.18948E-03   -0.34880E-03 11328   0.350E-01    0.298E-01
DAV:   7    -0.548371180241E+03   -0.35489E-04   -0.47527E-04 10840   0.155E-01    0.994E-02
DAV:   8    -0.548371164759E+03    0.15482E-04   -0.83155E-05  7600   0.760E-02    0.461E-02
DAV:   9    -0.548371160996E+03    0.37634E-05   -0.17351E-05  5184   0.541E-02
   1 F= -.54837116E+03 E0= -.54837116E+03  d E =-.360634E-11

S14, as DFT relaxed it:
P1; a 7.404, b 7.417, c 9.884, α 84.5, β 76.7, γ 79.8
Sr 0.678 0.496 0.191
Sr 0.881 0.867 0.848
Sr 0.023 0.984 0.180
Sn 0.385 0.425 0.772
Sn 0.300 0.281 0.500
Mo 0.284 0.787 0.494
Mo 0.777 0.825 0.533
Mo 0.874 0.415 0.801
Mo 0.214 0.425 0.133
Mo 0.811 0.320 0.494
Mo 0.356 0.927 0.798
Mo 0.553 0.975 0.221
O 0.660 0.171 0.187
O 0.298 0.394 0.296
O 0.590 0.297 0.450
O 0.014 0.334 0.128
O 0.825 0.544 0.419
O 0.871 0.662 0.661
O 0.156 0.992 0.925
O 0.531 0.816 0.597
O 0.723 0.558 0.924
O 0.393 0.359 0.980
O 0.314 0.543 0.575
O 0.470 0.735 0.335
O 0.667 0.389 0.694
O 0.096 0.463 0.829
O 0.145 0.658 0.113
O 0.755 0.899 0.357
O 0.087 0.796 0.424
O 0.355 0.035 0.149
O 0.361 0.035 0.417
O 0.359 0.185 0.692
O 0.854 0.200 0.879
O 0.019 0.316 0.598
O 0.543 0.965 0.861
O 0.722 0.824 0.106
O 0.800 0.025 0.604
O 0.974 0.186 0.375
O 0.183 0.904 0.654
O 0.366 0.682 0.829
Sr has 7 or 8 O at 2.45–2.82 Å; Sn has 6 O at 2.01–2.20 Å; Mo has 4 to 6 O at 1.72–2.20 Å, not counting any longer bonds.

The relaxation of S14 on the coarser k-mesh, printed by the script:
step   energy/eV  volume/Å³  force/(eV/Å)  pressure/GPa  cycles
   1  -548.41811    516.444         0.237         1.396       9
   2  -548.44851    518.839        0.0696        -0.184      13
   3  -548.44779    519.523        0.0529         -0.14      12
   4   -548.4509    518.986        0.0153         0.077      14

VASP's OSZICAR for S14, on the final 3×3×3 k-mesh:
       N       E                     dE             d eps       ncg     rms          rms(c)
DAV:   1    -0.548933693639E+03   -0.54893E+03   -0.72113E+00 10088   0.216E+01    0.134E+01
DAV:   2    -0.548536188173E+03    0.39751E+00   -0.20080E+00 10872   0.143E+01    0.107E+01
DAV:   3    -0.548463769170E+03    0.72419E-01   -0.37178E-01 11288   0.560E+00    0.667E+00
DAV:   4    -0.548461997937E+03    0.17712E-02   -0.95392E-02 10936   0.329E+00    0.291E+00
DAV:   5    -0.548458747882E+03    0.32501E-02   -0.19435E-02 11496   0.142E+00    0.377E-01
DAV:   6    -0.548458915208E+03   -0.16733E-03   -0.31242E-03 10960   0.321E-01    0.348E-01
DAV:   7    -0.548458951353E+03   -0.36145E-04   -0.54758E-04 10872   0.187E-01    0.114E-01
DAV:   8    -0.548458928011E+03    0.23342E-04   -0.68557E-05  7112   0.877E-02    0.261E-02
DAV:   9    -0.548458925838E+03    0.21733E-05   -0.17897E-05  5032   0.504E-02
   1 F= -.54845893E+03 E0= -.54845893E+03  d E =-.565175E-49

S17, as DFT relaxed it:
P1; a 7.418, b 7.420, c 10.149, α 90.4, β 110.2, γ 99.7
Sr 0.353 0.893 0.150
Sr 0.432 0.648 0.826
Sr 0.066 0.156 0.827
Sn 0.901 0.434 0.199
Sn 0.692 0.321 0.485
Mo 0.137 0.793 0.474
Mo 0.641 0.820 0.495
Mo 0.392 0.429 0.185
Mo 0.606 0.212 0.838
Mo 0.951 0.674 0.775
Mo 0.191 0.285 0.488
Mo 0.909 0.934 0.181
O 0.070 0.484 0.800
O 0.360 0.450 0.606
O 0.979 0.279 0.545
O 0.400 0.295 0.835
O 0.764 0.584 0.569
O 0.522 0.680 0.334
O 0.972 0.005 0.040
O 0.901 0.851 0.408
O 0.457 0.582 0.071
O 0.793 0.310 0.000
O 0.088 0.557 0.398
O 0.153 0.753 0.647
O 0.681 0.388 0.281
O 0.161 0.501 0.162
O 0.769 0.621 0.846
O 0.851 0.894 0.667
O 0.444 0.799 0.557
O 0.558 0.980 0.850
O 0.260 0.080 0.558
O 0.011 0.210 0.290
O 0.322 0.220 0.086
O 0.400 0.324 0.380
O 0.679 0.988 0.149
O 0.146 0.838 0.895
O 0.623 0.042 0.424
O 0.696 0.244 0.691
O 0.177 0.907 0.312
O 0.847 0.686 0.140
Sr has 7 or 8 O at 2.41–2.89 Å; Sn has 6 O at 2.03–2.16 Å; Mo has 4 or 5 O at 1.71–2.17 Å, not counting any longer bonds.

The relaxation of S17 on the coarser k-mesh, printed by the script:
step   energy/eV  volume/Å³  force/(eV/Å)  pressure/GPa  cycles
   1  -548.45444    512.589        0.2935         1.403       9
   2  -548.48691    515.205        0.0604        -0.142      13
   3  -548.48507    515.359        0.1075        -0.027      13
   4  -548.48687    515.338        0.0397         0.079      13

VASP's OSZICAR for S17, on the final 3×4×3 k-mesh:
       N       E                     dE             d eps       ncg     rms          rms(c)
DAV:   1    -0.548934714742E+03   -0.54893E+03   -0.71875E+00 13704   0.209E+01    0.134E+01
DAV:   2    -0.548568350361E+03    0.36636E+00   -0.19296E+00 14952   0.136E+01    0.107E+01
DAV:   3    -0.548501865800E+03    0.66485E-01   -0.35466E-01 15272   0.535E+00    0.668E+00
DAV:   4    -0.548499264062E+03    0.26017E-02   -0.85339E-02 14936   0.326E+00    0.284E+00
DAV:   5    -0.548496075450E+03    0.31886E-02   -0.17924E-02 15424   0.137E+00    0.361E-01
DAV:   6    -0.548496215575E+03   -0.14012E-03   -0.28578E-03 15488   0.294E-01    0.333E-01
DAV:   7    -0.548496257232E+03   -0.41657E-04   -0.51974E-04 14896   0.152E-01    0.121E-01
DAV:   8    -0.548496236673E+03    0.20559E-04   -0.50346E-05  8512   0.876E-02    0.245E-02
DAV:   9    -0.548496234189E+03    0.24842E-05   -0.12009E-05  6704   0.613E-02
   1 F= -.54849623E+03 E0= -.54849623E+03  d E =-.478430E-39

S19, as DFT relaxed it:
P1; a 7.394, b 7.470, c 9.836, α 83.5, β 71.8, γ 81.6
Sr 0.852 0.566 0.842
Sr 0.377 0.090 0.864
Sr 0.443 0.389 0.163
Sn 0.688 0.676 0.471
Sn 0.954 0.872 0.196
Mo 0.159 0.164 0.486
Mo 0.648 0.187 0.483
Mo 0.409 0.559 0.781
Mo 0.459 0.851 0.182
Mo 0.959 0.368 0.184
Mo 0.169 0.671 0.504
Mo 0.929 0.025 0.805
O 0.970 0.940 0.976
O 0.349 0.646 0.320
O 0.024 0.598 0.153
O 0.234 0.900 0.135
O 0.913 0.134 0.557
O 0.549 0.280 0.648
O 0.862 0.120 0.284
O 0.763 0.421 0.386
O 0.499 0.425 0.911
O 0.585 0.709 0.049
O 0.101 0.456 0.565
O 0.136 0.309 0.333
O 0.678 0.593 0.668
O 0.202 0.454 0.804
O 0.796 0.386 0.088
O 0.969 0.748 0.403
O 0.446 0.241 0.415
O 0.536 0.064 0.120
O 0.264 0.956 0.404
O 0.046 0.795 0.660
O 0.331 0.772 0.845
O 0.401 0.643 0.562
O 0.722 0.932 0.814
O 0.167 0.256 0.073
O 0.629 0.953 0.530
O 0.677 0.803 0.279
O 0.184 0.100 0.676
O 0.843 0.245 0.832
Sr has 8 O at 2.37–2.91 Å; Sn has 6 O at 1.95–2.17 Å; Mo has 4 or 5 O at 1.69–2.19 Å, not counting any longer bonds.

The relaxation of S19 on the coarser k-mesh, printed by the script:
step   energy/eV  volume/Å³  force/(eV/Å)  pressure/GPa  cycles
   1  -548.40479    506.425        0.2902         1.426      10
   2  -548.44635    509.118        0.0527        -0.116      13
   3  -548.44727     509.16        0.0093         0.061      17

VASP's OSZICAR for S19, on the final 4×3×3 k-mesh:
       N       E                     dE             d eps       ncg     rms          rms(c)
DAV:   1    -0.548902401353E+03   -0.54890E+03   -0.73120E+00 13896   0.207E+01    0.136E+01
DAV:   2    -0.548535767147E+03    0.36663E+00   -0.19248E+00 14688   0.133E+01    0.109E+01
DAV:   3    -0.548454545422E+03    0.81222E-01   -0.34113E-01 14768   0.554E+00    0.675E+00
DAV:   4    -0.548454087093E+03    0.45833E-03   -0.10384E-01 15128   0.307E+00    0.276E+00
DAV:   5    -0.548452010640E+03    0.20765E-02   -0.16372E-02 15304   0.118E+00    0.363E-01
DAV:   6    -0.548452107287E+03   -0.96646E-04   -0.28814E-03 15184   0.288E-01    0.418E-01
DAV:   7    -0.548452150213E+03   -0.42926E-04   -0.52445E-04 15008   0.162E-01    0.641E-02
DAV:   8    -0.548452137999E+03    0.12213E-04   -0.44595E-05  8128   0.686E-02    0.213E-02
DAV:   9    -0.548452133807E+03    0.41928E-05   -0.11516E-05  6752   0.472E-02
   1 F= -.54845213E+03 E0= -.54845213E+03  d E =-.356027E-14

S22, as DFT relaxed it:
P1; a 7.279, b 7.311, c 9.997, α 82.0, β 75.9, γ 80.7
Sr 0.885 0.574 0.864
Sr 0.304 0.051 0.867
Sr 0.431 0.358 0.166
Sn 0.699 0.640 0.476
Sn 0.949 0.837 0.208
Mo 0.210 0.199 0.493
Mo 0.706 0.151 0.499
Mo 0.450 0.501 0.775
Mo 0.463 0.803 0.184
Mo 0.961 0.322 0.188
Mo 0.186 0.705 0.498
Mo 0.761 0.108 0.932
O 0.978 0.573 0.142
O 0.373 0.612 0.314
O 0.982 0.698 0.398
O 0.230 0.860 0.133
O 0.745 0.397 0.381
O 0.551 0.253 0.642
O 0.930 0.935 0.010
O 0.929 0.136 0.543
O 0.549 0.331 0.907
O 0.589 0.667 0.055
O 0.152 0.429 0.545
O 0.125 0.286 0.318
O 0.707 0.548 0.674
O 0.231 0.417 0.795
O 0.037 0.761 0.652
O 0.870 0.085 0.291
O 0.457 0.199 0.401
O 0.539 0.035 0.108
O 0.252 0.921 0.404
O 0.924 0.232 0.815
O 0.374 0.702 0.855
O 0.413 0.628 0.573
O 0.682 0.970 0.836
O 0.160 0.240 0.064
O 0.661 0.914 0.532
O 0.669 0.784 0.289
O 0.236 0.058 0.643
O 0.788 0.306 0.081
Sr has 6 or 8 O at 2.41–2.80 Å; Sn has 6 O at 2.01–2.11 Å; Mo has 4 to 6 O at 1.71–2.16 Å, not counting any longer bonds.

The relaxation of S22 on the coarser k-mesh, printed by the script:
step   energy/eV  volume/Å³  force/(eV/Å)  pressure/GPa  cycles
   1  -548.39738    503.428        0.2984         1.492       9
   2  -548.43684    506.166        0.0614        -0.132      12
   3  -548.43807    506.435        0.0277          0.04      14

VASP's OSZICAR for S22, on the final 4×3×3 k-mesh:
       N       E                     dE             d eps       ncg     rms          rms(c)
DAV:   1    -0.549192108013E+03   -0.54919E+03   -0.81853E+00 15248   0.229E+01    0.155E+01
DAV:   2    -0.548571210993E+03    0.62090E+00   -0.20952E+00 13464   0.159E+01    0.953E+00
DAV:   3    -0.548469347925E+03    0.10186E+00   -0.44881E-01 14944   0.747E+00    0.531E+00
DAV:   4    -0.548439814378E+03    0.29534E-01   -0.13598E-01 15264   0.335E+00    0.552E-01
DAV:   5    -0.548441542251E+03   -0.17279E-02   -0.27279E-02 14856   0.913E-01    0.358E-01
DAV:   6    -0.548441788866E+03   -0.24662E-03   -0.39197E-03 14472   0.384E-01    0.278E-01
DAV:   7    -0.548441883158E+03   -0.94292E-04   -0.69440E-04 15112   0.157E-01    0.110E-01
DAV:   8    -0.548441871735E+03    0.11423E-04   -0.10232E-04 10536   0.969E-02
   1 F= -.54844187E+03 E0= -.54844187E+03  d E =-.326535E-11

S25, as DFT relaxed it:
P1; a 7.354, b 7.359, c 9.897, α 72.9, β 83.5, γ 82.4
Sr 0.108 0.134 0.158
Sr 0.294 0.617 0.881
Sr 0.845 0.329 0.813
Sn 0.575 0.643 0.206
Sn 0.681 0.198 0.487
Mo 0.223 0.703 0.499
Mo 0.168 0.211 0.479
Mo 0.564 0.152 0.190
Mo 0.735 0.832 0.843
Mo 0.333 0.196 0.773
Mo 0.708 0.696 0.511
Mo 0.069 0.658 0.195
O 0.510 0.314 0.800
O 0.602 0.696 0.682
O 0.737 0.432 0.545
O 0.746 0.019 0.672
O 0.413 0.215 0.568
O 0.321 0.159 0.336
O 0.068 0.860 0.053
O 0.132 0.465 0.418
O 0.422 0.311 0.073
O 0.616 0.650 0.994
O 0.464 0.664 0.420
O 0.233 0.509 0.658
O 0.620 0.351 0.290
O 0.502 0.933 0.165
O 0.414 0.952 0.839
O 0.102 0.178 0.672
O 0.233 0.890 0.571
O 0.939 0.682 0.829
O 0.932 0.711 0.545
O 0.809 0.682 0.286
O 0.781 0.181 0.102
O 0.654 0.968 0.404
O 0.021 0.479 0.124
O 0.160 0.255 0.901
O 0.961 0.159 0.421
O 0.780 0.980 0.936
O 0.128 0.817 0.325
O 0.320 0.601 0.178
Sr has 7 to 11 O at 2.43–3.03 Å; Sn has 6 O at 1.98–2.23 Å; Mo has 4 or 5 O at 1.70–2.18 Å, not counting any longer bonds.

The relaxation of S25 on the coarser k-mesh, printed by the script:
step   energy/eV  volume/Å³  force/(eV/Å)  pressure/GPa  cycles
   1  -548.39367    502.752        0.2855         1.501       9
   2  -548.42997    505.825         0.057        -0.109      13
   3  -548.43081    505.882        0.0118         0.024      16

VASP's OSZICAR for S25, on the final 4×3×3 k-mesh:
       N       E                     dE             d eps       ncg     rms          rms(c)
DAV:   1    -0.548968810209E+03   -0.54897E+03   -0.79753E+00 14840   0.218E+01    0.142E+01
DAV:   2    -0.548533700740E+03    0.43511E+00   -0.18296E+00 14552   0.139E+01    0.906E+00
DAV:   3    -0.548463588075E+03    0.70113E-01   -0.37229E-01 14912   0.628E+00    0.507E+00
DAV:   4    -0.548438993535E+03    0.24595E-01   -0.90486E-02 15176   0.305E+00    0.760E-01
DAV:   5    -0.548439894370E+03   -0.90083E-03   -0.18958E-02 14928   0.840E-01    0.348E-01
DAV:   6    -0.548440079277E+03   -0.18491E-03   -0.25064E-03 15328   0.274E-01    0.295E-01
DAV:   7    -0.548440149584E+03   -0.70307E-04   -0.45674E-04 15112   0.151E-01    0.996E-02
DAV:   8    -0.548440123165E+03    0.26419E-04   -0.58284E-05  9216   0.883E-02    0.419E-02
DAV:   9    -0.548440119428E+03    0.37367E-05   -0.14739E-05  6984   0.553E-02
   1 F= -.54844012E+03 E0= -.54844012E+03  d E =-.258276E-16

SnMo2O8, as DFT relaxed it:
P21/c; a 10.112, b 4.739, c 5.539, α 90.0, β 95.0, γ 90.0
Sn 2b 0.500 0.000 0.000
Mo 4e 0.225 0.491 0.795
O 4e 0.581 0.322 0.214
O 4e 0.684 0.707 0.504
O 4e 0.085 0.186 0.215
O 4e 0.185 0.779 0.532
Sn has 6 O at 2.03–2.10 Å; Mo has 6 O at 1.68–2.17 Å.

The relaxation of SnMo2O8 on the coarser k-mesh, printed by the script:
step   energy/eV  volume/Å³  force/(eV/Å)  pressure/GPa  cycles
   1  -291.59594    263.368        0.5244         1.737      10
   2  -291.58478     268.66        0.5203         0.393      14
   3  -291.65081     264.65        0.0723        -0.176      12
   4   -291.6523    264.152        0.0341        -0.146      12
   5   -291.6549    264.414        0.0136        -0.007      13

VASP's OSZICAR for SnMo2O8, on the final 5×4×3 k-mesh:
       N       E                     dE             d eps       ncg     rms          rms(c)
DAV:   1    -0.291860233421E+03   -0.29186E+03   -0.46137E+00  9424   0.244E+01    0.388E+00
DAV:   2    -0.291662201113E+03    0.19803E+00   -0.64888E-01  8944   0.140E+01    0.219E+00
DAV:   3    -0.291657271750E+03    0.49294E-02   -0.14506E-01  9464   0.388E+00    0.148E+00
DAV:   4    -0.291657593063E+03   -0.32131E-03   -0.37443E-02  9080   0.206E+00    0.596E-01
DAV:   5    -0.291657004723E+03    0.58834E-03   -0.68792E-03  8984   0.105E+00    0.186E-01
DAV:   6    -0.291656486663E+03    0.51806E-03   -0.14824E-03  9040   0.576E-01    0.111E-01
DAV:   7    -0.291656494081E+03   -0.74178E-05   -0.37652E-04  9200   0.222E-01    0.803E-02
DAV:   8    -0.291656522816E+03   -0.28735E-04   -0.21257E-04  8680   0.103E-01    0.258E-02
DAV:   9    -0.291656515332E+03    0.74833E-05   -0.67584E-06  4072   0.646E-02    0.999E-03
DAV:  10    -0.291656514817E+03    0.51547E-06   -0.54558E-06  3688   0.388E-02
   1 F= -.29165651E+03 E0= -.29165651E+03  d E =-.122626E-12

SnMoO5, as DFT relaxed it:
P21/c; a 9.907, b 5.044, c 7.332, α 90.0, β 111.2, γ 90.0
Sn 4e 0.371 0.744 0.240
Mo 4e 0.788 0.760 0.547
O 4e 0.563 0.917 0.362
O 4e 0.340 0.939 0.973
O 4e 0.176 0.552 0.066
O 4e 0.750 0.914 0.760
O 4e 0.050 0.381 0.352
Sn has 6 O at 1.99–2.12 Å; Mo has 5 O at 1.67–2.19 Å, not counting any longer bonds.

The relaxation of SnMoO5 on the coarser k-mesh, printed by the script:
step   energy/eV  volume/Å³  force/(eV/Å)  pressure/GPa  cycles
   1  -374.22154    340.021        0.4978         2.026      11
   2  -374.21524    346.848        0.4903         0.865      13
   3  -374.30746    341.166         0.046         0.163      13
   4  -374.30916    341.657        0.0072         0.049      14

VASP's OSZICAR for SnMoO5, on the final 5×4×3 k-mesh:
       N       E                     dE             d eps       ncg     rms          rms(c)
DAV:   1    -0.374989132415E+03   -0.37499E+03   -0.58018E+00 12136   0.363E+01    0.689E+00
DAV:   2    -0.374522881826E+03    0.46625E+00   -0.20485E+00 12048   0.226E+01    0.454E+00
DAV:   3    -0.374312270577E+03    0.21061E+00   -0.39713E-01 12544   0.836E+00    0.193E+00
DAV:   4    -0.374315886195E+03   -0.36156E-02   -0.10330E-01 12600   0.269E+00    0.103E+00
DAV:   5    -0.374317052583E+03   -0.11664E-02   -0.15540E-02 12600   0.160E+00    0.278E-01
DAV:   6    -0.374317346821E+03   -0.29424E-03   -0.48480E-03 12304   0.590E-01    0.175E-01
DAV:   7    -0.374317425773E+03   -0.78952E-04   -0.99419E-04 12560   0.185E-01    0.975E-02
DAV:   8    -0.374317374605E+03    0.51168E-04   -0.14845E-04  8184   0.263E-01    0.247E-02
DAV:   9    -0.374317371422E+03    0.31828E-05   -0.10519E-04  7816   0.889E-02    0.935E-03
DAV:  10    -0.374317370717E+03    0.70520E-06   -0.11213E-05  5656   0.653E-02
   1 F= -.37431737E+03 E0= -.37431737E+03  d E =-.762829E-47

Sr2Mo3O11, as DFT relaxed it:
P1; a 5.246, b 6.974, c 7.140, α 71.2, β 72.3, γ 70.4
Sr 0.039 0.518 0.668
Sr 0.015 0.067 0.194
Mo 0.380 0.902 0.619
Mo 0.349 0.530 0.102
Mo 0.679 0.017 0.860
O 0.200 0.108 0.455
O 0.323 0.100 0.812
O 0.559 0.688 0.896
O 0.047 0.834 0.826
O 0.729 0.939 0.568
O 0.455 0.673 0.540
O 0.761 0.253 0.806
O 0.583 0.342 0.237
O 0.174 0.405 0.020
O 0.594 0.950 0.122
O 0.113 0.674 0.277
Sr has 8 O at 2.44–2.82 Å; Mo has 4 or 5 O at 1.73–2.14 Å, not counting any longer bonds.

The relaxation of Sr2Mo3O11 on the coarser k-mesh, printed by the script:
step   energy/eV  volume/Å³  force/(eV/Å)  pressure/GPa  cycles
   1  -223.65746    227.811         0.207         0.758       9
   2  -223.64685    223.281          0.21         1.702      12
   3   -223.6699    227.208        0.0842        -0.183      12
   4  -223.67049    227.222        0.0156         0.028      13

VASP's OSZICAR for Sr2Mo3O11, on the final 5×4×4 k-mesh:
       N       E                     dE             d eps       ncg     rms          rms(c)
DAV:   1    -0.223845623103E+03   -0.22385E+03   -0.30958E+00 10648   0.169E+01    0.115E+01
DAV:   2    -0.223689019626E+03    0.15660E+00   -0.56961E-01 11200   0.113E+01    0.652E+00
DAV:   3    -0.223687431893E+03    0.15877E-02   -0.13328E-01 10984   0.529E+00    0.302E+00
DAV:   4    -0.223670279568E+03    0.17152E-01   -0.31144E-02 11000   0.235E+00    0.340E-01
DAV:   5    -0.223670506160E+03   -0.22659E-03   -0.71199E-03 11136   0.677E-01    0.193E-01
DAV:   6    -0.223670562055E+03   -0.55895E-04   -0.77024E-04 11528   0.218E-01    0.129E-01
DAV:   7    -0.223670572991E+03   -0.10936E-04   -0.12068E-04 11176   0.109E-01    0.374E-02
DAV:   8    -0.223670570094E+03    0.28973E-05   -0.13627E-05  7240   0.493E-02
   1 F= -.22367057E+03 E0= -.22367057E+03  d E =-.165496E-51

Sn2MoO6, as DFT relaxed it:
P42/mnm; a 4.711, b 4.711, c 9.620, α 90.0, β 90.0, γ 90.0
Sn 4e 0.500 0.500 0.333
Mo 2b 0.500 0.500 0.000
O 8j 0.693 0.693 0.165
O 4g 0.700 0.700 0.500
Sn has 6 O at 2.04–2.09 Å; Mo has 6 O at 2.00–2.04 Å.

The relaxation of Sn2MoO6 on the coarser k-mesh, printed by the script:
step   energy/eV  volume/Å³  force/(eV/Å)  pressure/GPa  cycles
   1  -254.64335    213.975        1.3671         -0.11      22
   2  -254.81344    212.987        0.2382         0.453      13
   3  -254.81988    213.363        0.0164         0.147      12
   4  -254.82001    213.521        0.0032        -0.076      15

VASP's OSZICAR for Sn2MoO6, on the final 7×7×4 k-mesh:
       N       E                     dE             d eps       ncg     rms          rms(c)
DAV:   1     0.344317994418E+04    0.34432E+04   -0.57856E+04 22600   0.106E+04
DAV:   2     0.112465259673E+04   -0.23185E+04   -0.20898E+04 21968   0.258E+03
DAV:   3     0.402518720312E+02   -0.10844E+04   -0.10180E+04 22341   0.836E+02
DAV:   4    -0.269096946121E+03   -0.30935E+03   -0.29844E+03 23147   0.480E+02
DAV:   5    -0.328366971839E+03   -0.59270E+02   -0.57783E+02 24008   0.268E+02
DAV:   6    -0.336164370648E+03   -0.77974E+01   -0.76066E+01 23216   0.115E+02    0.535E+01
DAV:   7    -0.256019099111E+03    0.80145E+02   -0.40041E+01 23376   0.140E+02    0.333E+01
DAV:   8    -0.253123587892E+03    0.28955E+01   -0.38655E+01 24240   0.122E+02    0.234E+01
DAV:   9    -0.254495154134E+03   -0.13716E+01   -0.96271E+00 24184   0.252E+01    0.221E+01
DAV:  10    -0.254692322201E+03   -0.19717E+00   -0.19884E+00 23400   0.286E+01    0.684E+00
DAV:  11    -0.254803078176E+03   -0.11076E+00   -0.68493E-01 24152   0.816E+00    0.428E+00
DAV:  12    -0.254815149462E+03   -0.12071E-01   -0.13184E-01 24216   0.452E+00    0.137E+00
DAV:  13    -0.254818263365E+03   -0.31139E-02   -0.77277E-02 23248   0.567E+00    0.120E+00
DAV:  14    -0.254820667415E+03   -0.24041E-02   -0.17281E-02 22832   0.818E-01    0.388E-01
DAV:  15    -0.254820992630E+03   -0.32521E-03   -0.22595E-03 22360   0.722E-01    0.245E-01
DAV:  16    -0.254821233599E+03   -0.24097E-03   -0.62313E-04 22784   0.388E-01    0.394E-02
DAV:  17    -0.254821259588E+03   -0.25989E-04   -0.16712E-04 16520   0.117E-01    0.227E-02
DAV:  18    -0.254821259152E+03    0.43634E-06   -0.50618E-05 12848   0.104E-01
   1 F= -.25482126E+03 E0= -.25482019E+03  d E =-.214396E-02  mag=     3.9992
